# Local structure and the atoms' vibrations: Li4Fe2SnBr14, polymorph S27

The nominal charges in Li4Fe2SnBr14 are Li +1, Fe +3, Sn +4 and Br -1.

Local structure and the atoms' vibrations of polymorph S27: near contacts, from the learned potential's harmonic phonons
| Pair | Contacts in the primitive cell | Mean length (Å) | Static variance (Å²) | Thermal σ² at 20 K (Å²) | At 300 K | Range of lengths (Å) | Range of σ² at 300 K |
| --- | --- | --- | --- | --- | --- | --- | --- |
| Li–Br | 48 | 2.684 | 0.0005 | 0.0119 | 0.0287 | 2.652 to 2.717 | 0.0236 to 0.0345 |
| Fe–Br | 24 | 2.551 | 0.0072 | 0.0030 | 0.0090 | 2.443 to 2.657 | 0.0054 to 0.0133 |
| Sn–Br | 12 | 2.595 | 0.0001 | 0.0018 | 0.0044 | 2.580 to 2.606 | 0.0041 to 0.0046 |

The atoms' vibrations in S27, where β is the reduced partition function ratio for a nominal isotope one unit heavier than the element's mean mass
| Element | Kinetic energy at 300 K (meV) | Mean force constant (N/m) | 1000 ln β per mass unit at 300 K | At 600 K |
| --- | --- | --- | --- | --- |
| Li | 43.21 | 25 | 21.60 | 5.51 |
| Fe | 41.33 | 116 | 1.74 | 0.44 |
| Br | 39.89 | 71 | 0.53 | 0.13 |
| Sn | 40.97 | 210 | 0.71 | 0.18 |

Limits and warnings
The motion is harmonic, so the peaks are symmetric. These values have no error bar of their own. In a shaken cell the potential's harmonic forces are 1.02 times r²SCAN+rVV10's (with parallel spins, and no U), and σ² goes as the inverse square root of that ratio when cold and as its inverse when hot.
The potential has no spins, so magnetic order, its heat capacity and its coupling to the lattice are left out.
In S27 48% of the rms force at 600 K isn't harmonic, so its values at that temperature and above are rough.
For Li in S27 53% of the rms force isn't harmonic at 300 K, so that element's motion is rough from there.
No separate long-range electric term is added to the phonons, so the splitting of longitudinal from transverse optical modes is missing at Γ and rough near it.

Wall time and hardware
The phonons, the pair distributions and the neutron spectra together, in the learned potential, for S27 (42 atoms in the cell): 19 s on one H100 and 20 CPU cores, both shared with up to five other calculations.
